# More states and competing phases in DFT: Sn2B2OF8

DFT here is VASP in r²SCAN+rVV10.

SnO2, as DFT relaxed it:
P42/mnm; a 4.747, b 4.747, c 3.201, α 90.0, β 90.0, γ 90.0
Sn 2a 0.500 0.500 0.500
O 4f 0.194 0.806 0.500
Sn has 6 O at 2.05–2.06 Å.

The relaxation of SnO2 on the coarser k-mesh, printed by the script:
step  energy/eV  volume/Å³  force/(eV/Å)  pressure/GPa  cycles
   1  -83.33598     72.544         0.046        -0.988       8
   2  -83.33777      72.13        0.0026         0.104       9

VASP's OSZICAR for SnO2, on the final 7×5×5 k-mesh:
       N       E                     dE             d eps       ncg     rms          rms(c)
DAV:   1    -0.833416121155E+02   -0.83342E+02   -0.18759E+00  4016   0.265E+01    0.229E+00
DAV:   2    -0.833385748744E+02    0.30372E-02   -0.94875E-02  3664   0.938E+00    0.171E+00
DAV:   3    -0.833402067576E+02   -0.16319E-02   -0.10045E-02  3616   0.102E+00    0.632E-01
DAV:   4    -0.833404469177E+02   -0.24016E-03   -0.78752E-04  3856   0.850E-01    0.641E-02
DAV:   5    -0.833404718798E+02   -0.24962E-04   -0.13516E-04  3952   0.106E-01    0.181E-02
DAV:   6    -0.833404690409E+02    0.28389E-05   -0.40184E-06  3328   0.112E-01    0.559E-03
DAV:   7    -0.833404681973E+02    0.84360E-06   -0.52064E-07  2208   0.148E-02
   1 F= -.83340468E+02 E0= -.83340468E+02  d E =-.139598E-38

Sn3F8, as DFT relaxed it:
P21/c; a 5.040, b 5.280, c 13.381, α 90.0, β 112.1, γ 90.0
Sn 4e 0.652 0.049 0.667
Sn 2a 0.000 0.000 0.000
F 4e 0.580 0.389 0.747
F 4e 0.640 0.191 0.956
F 4e 0.018 0.457 0.356
F 4e 0.218 0.319 0.054
Sn has 4 or 6 F at 1.96–2.50 Å.

The relaxation of Sn3F8 on the coarser k-mesh, printed by the script:
step   energy/eV  volume/Å³  force/(eV/Å)  pressure/GPa  cycles
   1  -248.14409    347.897          0.08        -1.016      17
   2  -248.18808    340.975        0.0811        -0.622      12
   3  -248.21712    334.446         0.057        -0.283      11
   4  -248.21986    328.592        0.0252         0.204      11
   5  -248.22283     329.94        0.0118        -0.007      12

VASP's OSZICAR for Sn3F8, on the final 5×5×2 k-mesh:
       N       E                     dE             d eps       ncg     rms          rms(c)
DAV:   1    -0.248266746253E+03   -0.24827E+03   -0.42974E+00  8090   0.422E+01    0.314E+00
DAV:   2    -0.248196079052E+03    0.70667E-01   -0.70621E-01  9000   0.167E+01    0.155E+00
DAV:   3    -0.248218019275E+03   -0.21940E-01   -0.23740E-01  9000   0.616E+00    0.147E+00
DAV:   4    -0.248222574868E+03   -0.45556E-02   -0.36729E-02  8850   0.188E+00    0.189E+00
DAV:   5    -0.248225404468E+03   -0.28296E-02   -0.29405E-02  8240   0.185E+00    0.794E-01
DAV:   6    -0.248223075110E+03    0.23294E-02   -0.10495E-02  8680   0.158E+00    0.363E-01
DAV:   7    -0.248223082758E+03   -0.76473E-05   -0.10780E-03  8100   0.196E-01    0.320E-01
DAV:   8    -0.248223114392E+03   -0.31635E-04   -0.44894E-05  4940   0.215E-01    0.341E-01
DAV:   9    -0.248223233114E+03   -0.11872E-03   -0.68362E-04  7830   0.825E-01    0.327E-01
DAV:  10    -0.248222986051E+03    0.24706E-03   -0.27563E-04  7920   0.509E-01    0.246E-01
DAV:  11    -0.248222969310E+03    0.16741E-04   -0.22966E-05  4360   0.526E-02    0.238E-01
DAV:  12    -0.248222902277E+03    0.67033E-04   -0.27224E-05  4110   0.167E-01    0.176E-01
DAV:  13    -0.248222852508E+03    0.49769E-04   -0.10440E-04  6520   0.107E-01    0.128E-01
DAV:  14    -0.248222845604E+03    0.69043E-05   -0.73718E-06  3300   0.344E-02    0.127E-01
DAV:  15    -0.248222840018E+03    0.55857E-05   -0.21368E-06  3060   0.432E-02
   1 F= -.24822284E+03 E0= -.24822284E+03  d E =-.429731E-32

SnF3, as DFT relaxed it:
C2/c; a 9.884, b 4.958, c 9.828, α 90.0, β 102.9, γ 90.0
Sn 4e 0.000 0.729 0.250
Sn 4d 0.750 0.250 0.000
F 8f 0.640 0.926 0.003
F 8f 0.920 0.081 0.120
F 8f 0.808 0.880 0.330
Sn has 4 or 6 F at 1.94–2.34 Å.

The relaxation of SnF3 on the coarser k-mesh, printed by the script:
step   energy/eV  volume/Å³  force/(eV/Å)  pressure/GPa  cycles
   1  -173.06629    252.708        0.0433        -1.223      11
   2  -173.09743    247.683        0.0571        -1.021      10
   3  -173.13532    240.362        0.0209         -0.39      11
   4  -173.13848    231.703        0.0377          0.06      11
   5  -173.14315     234.73        0.0122         0.096      12

VASP's OSZICAR for SnF3, on the final 5×5×3 k-mesh:
       N       E                     dE             d eps       ncg     rms          rms(c)
DAV:   1    -0.173141596624E+03   -0.17314E+03   -0.29858E+00  8216   0.368E+01    0.226E+00
DAV:   2    -0.173129769440E+03    0.11827E-01   -0.37694E-01  8720   0.127E+01    0.132E+00
DAV:   3    -0.173141810588E+03   -0.12041E-01   -0.11132E-01  8832   0.576E+00    0.981E-01
DAV:   4    -0.173143654034E+03   -0.18434E-02   -0.16964E-02  8208   0.971E-01    0.109E+00
DAV:   5    -0.173143729859E+03   -0.75825E-04   -0.22176E-03  8680   0.922E-01    0.128E+00
DAV:   6    -0.173148856167E+03   -0.51263E-02   -0.35209E-02  8288   0.424E+00    0.267E+00
DAV:   7    -0.173151471481E+03   -0.26153E-02   -0.78229E-03  8640   0.154E+00    0.359E+00
DAV:   8    -0.173143548361E+03    0.79231E-02   -0.52807E-02  8448   0.640E+00    0.675E-01
DAV:   9    -0.173144426007E+03   -0.87765E-03   -0.27551E-02  8640   0.388E+00    0.137E+00
DAV:  10    -0.173143839280E+03    0.58673E-03   -0.67462E-03  8432   0.171E+00    0.587E-01
DAV:  11    -0.173143833098E+03    0.61825E-05   -0.96554E-04  8440   0.413E-01    0.339E-01
DAV:  12    -0.173143430042E+03    0.40306E-03   -0.16630E-03  8400   0.102E+00    0.146E-01
DAV:  13    -0.173143480852E+03   -0.50810E-04   -0.12515E-04  6608   0.179E-01    0.858E-02
DAV:  14    -0.173143535818E+03   -0.54966E-04   -0.70857E-05  6472   0.240E-01    0.286E-02
DAV:  15    -0.173143549388E+03   -0.13570E-04   -0.26724E-05  4280   0.723E-02    0.474E-02
DAV:  16    -0.173143533295E+03    0.16093E-04   -0.28941E-06  3136   0.649E-02    0.313E-02
DAV:  17    -0.173143525751E+03    0.75431E-05   -0.84911E-06  3480   0.293E-02    0.221E-02
DAV:  18    -0.173143509572E+03    0.16179E-04   -0.17430E-06  3072   0.483E-02    0.577E-03
DAV:  19    -0.173143510114E+03   -0.54145E-06   -0.15588E-06  3072   0.280E-02
   1 F= -.17314351E+03 E0= -.17314351E+03  d E =-.487005E-18

B2O3, as DFT relaxed it:
Cmc21; a 7.787, b 4.596, c 4.124, α 90.0, β 90.0, γ 90.0
B 8b 0.664 0.339 0.432
O 4a 0.000 0.750 0.502
O 8b 0.293 0.631 0.580
B has 4 O at 1.38–1.51 Å.

The relaxation of B2O3 on the coarser k-mesh, printed by the script:
step  energy/eV  volume/Å³  force/(eV/Å)  pressure/GPa  cycles
   1  -89.48263      74.31        0.0625        -0.774       8
   2  -89.48444     73.675        0.0292        -0.031       9
   3  -89.48498     73.806        0.0028         0.015       9

VASP's OSZICAR for B2O3, on the final 6×6×6 k-mesh:
       N       E                     dE             d eps       ncg     rms          rms(c)
DAV:   1    -0.894939209272E+02   -0.89494E+02   -0.18401E+00  5272   0.190E+01    0.110E+00
DAV:   2    -0.894844545688E+02    0.94664E-02   -0.88854E-02  6264   0.454E+00    0.586E-01
DAV:   3    -0.894848408209E+02   -0.38625E-03   -0.20104E-02  6680   0.136E+00    0.250E-01
DAV:   4    -0.894852429995E+02   -0.40218E-03   -0.37626E-03  6752   0.135E+00    0.137E-01
DAV:   5    -0.894849181145E+02    0.32489E-03   -0.10006E-03  6608   0.659E-01    0.170E-02
DAV:   6    -0.894849621275E+02   -0.44013E-04   -0.33806E-04  6504   0.132E-01    0.256E-02
DAV:   7    -0.894849565061E+02    0.56214E-05   -0.17008E-05  6088   0.830E-02    0.844E-03
DAV:   8    -0.894849565928E+02   -0.86704E-07   -0.44183E-06  3600   0.267E-02
   1 F= -.89484957E+02 E0= -.89484957E+02  d E =-.510755E-11

Sn2OF5, as DFT relaxed it:
C2/m; a 9.117, b 6.663, c 8.244, α 90.0, β 116.2, γ 90.0
Sn 2b 0.000 0.500 0.000
Sn 2d 0.500 0.000 0.500
Sn 4i 0.470 0.500 0.677
O 4h 0.000 0.805 0.500
F 4i 0.198 0.000 0.858
F 4i 0.278 0.000 0.506
F 4i 0.894 0.500 0.237
F 8j 0.093 0.210 0.201
Sn has 6 or 8 O/F at 1.95–2.53 Å.

The relaxation of Sn2OF5 on the coarser k-mesh, printed by the script:
step   energy/eV  volume/Å³  force/(eV/Å)  pressure/GPa  cycles
   1  -177.28329    229.423        0.1411        -1.092      15
   2   -177.3003    224.863        0.1518         0.003      11
   3  -177.30463    224.768        0.0302        -0.117      13
   4  -177.30487    224.662        0.0097        -0.026      13

VASP's OSZICAR for Sn2OF5, on the final 5×5×3 k-mesh:
       N       E                     dE             d eps       ncg     rms          rms(c)
DAV:   1    -0.177313960163E+03   -0.17731E+03   -0.30132E+00 13480   0.489E+01    0.286E+00
DAV:   2    -0.177293570857E+03    0.20389E-01   -0.42193E-01 13664   0.156E+01    0.154E+00
DAV:   3    -0.177302532595E+03   -0.89617E-02   -0.11664E-01 13680   0.713E+00    0.109E+00
DAV:   4    -0.177305532855E+03   -0.30003E-02   -0.24457E-02 13680   0.119E+00    0.139E+00
DAV:   5    -0.177304570268E+03    0.96259E-03   -0.97070E-03 13536   0.224E+00    0.911E-01
DAV:   6    -0.177305270053E+03   -0.69978E-03   -0.16949E-03 13608   0.566E-01    0.598E-01
DAV:   7    -0.177305147427E+03    0.12263E-03   -0.24768E-04 12592   0.518E-01    0.497E-01
DAV:   8    -0.177305156625E+03   -0.91988E-05   -0.73915E-05  9768   0.229E-01    0.363E-01
DAV:   9    -0.177305099764E+03    0.56861E-04   -0.13429E-04 10216   0.332E-01    0.240E-01
DAV:  10    -0.177305093902E+03    0.58624E-05   -0.48444E-05  8176   0.800E-02    0.190E-01
DAV:  11    -0.177305088744E+03    0.51577E-05   -0.63796E-06  5712   0.569E-02    0.163E-01
DAV:  12    -0.177305078527E+03    0.10217E-04   -0.27655E-05  8104   0.144E-01    0.812E-02
DAV:  13    -0.177305081355E+03   -0.28276E-05   -0.35126E-05  7528   0.926E-02
   1 F= -.17730508E+03 E0= -.17730508E+03  d E =-.563921E-19
